# Searches of neighbouring compositions: MnSn4HN3

DFT here is VASP in r²SCAN+rVV10. “The potential” is a learned interatomic potential.

SnH4N2, as DFT relaxed it:
P1; a 5.431, b 5.543, c 10.162, α 90.0, β 89.9, γ 89.6
Sn 0.213 0.773 0.371
Sn 0.712 0.835 0.622
Sn 0.712 0.335 0.370
Sn 0.213 0.273 0.621
H 0.569 0.725 0.060
H 0.186 0.796 0.633
H 0.362 0.785 0.855
H 0.708 0.937 0.142
H 0.681 0.798 0.357
H 0.218 0.961 0.961
H 0.709 0.436 0.849
H 0.872 0.731 0.067
H 0.681 0.298 0.635
H 0.871 0.231 0.926
H 0.362 0.286 0.137
H 0.186 0.296 0.359
H 0.568 0.225 0.932
H 0.063 0.785 0.861
H 0.217 0.461 0.031
H 0.063 0.284 0.131
N 0.097 0.906 0.567
N 0.598 0.698 0.429
N 0.216 0.793 0.919
N 0.715 0.758 0.120
N 0.598 0.197 0.563
N 0.097 0.406 0.425
N 0.715 0.257 0.872
N 0.217 0.293 0.073
Sn has 3 N at 2.18–2.21 Å; H–N contacts of 1.02–1.03 Å.

The relaxation of SnH4N2 on the coarser k-mesh, printed by the script:
step   energy/eV  volume/Å³  force/(eV/Å)  pressure/GPa  cycles
   1  -230.53859    309.294        0.2189         0.454       9
   2  -230.53833    303.144        0.2246         0.784      10
   3   -230.5554    306.601        0.0815         0.058      11
   4  -230.55763    305.883        0.0341        -0.228      12

VASP's OSZICAR for SnH4N2, on the final 4×4×3 k-mesh:
       N       E                     dE             d eps       ncg     rms          rms(c)
DAV:   1    -0.230521030027E+03   -0.23052E+03   -0.25893E+00  8136   0.166E+01    0.134E+00
DAV:   2    -0.230558198634E+03   -0.37169E-01   -0.37818E-01  8984   0.505E+00    0.944E-01
DAV:   3    -0.230572474324E+03   -0.14276E-01   -0.55262E-02  9136   0.161E+00    0.443E-01
DAV:   4    -0.230575018712E+03   -0.25444E-02   -0.94899E-03  9184   0.768E-01    0.185E-01
DAV:   5    -0.230574828144E+03    0.19057E-03   -0.22362E-03  9024   0.459E-01    0.575E-02
DAV:   6    -0.230574877457E+03   -0.49313E-04   -0.24993E-04  7752   0.194E-01    0.366E-02
DAV:   7    -0.230574676965E+03    0.20049E-03   -0.21755E-04  7496   0.117E-01    0.113E-02
DAV:   8    -0.230574685788E+03   -0.88229E-05   -0.24303E-05  5616   0.932E-02    0.725E-03
DAV:   9    -0.230574667451E+03    0.18337E-04   -0.58153E-06  4264   0.620E-02    0.406E-03
DAV:  10    -0.230574680572E+03   -0.13121E-04   -0.53722E-06  4192   0.712E-02    0.162E-03
DAV:  11    -0.230574686091E+03   -0.55193E-05   -0.41885E-06  3832   0.562E-02
   1 F= -.23057469E+03 E0= -.23057469E+03  d E =-.297428E-12

MnSnH2N2, as DFT relaxed it:
P21/c; a 7.343, b 6.786, c 5.892, α 90.0, β 90.5, γ 90.0
Mn 4e 0.732 0.878 0.253
Sn 4e 0.658 0.383 0.244
H 4e 0.059 0.087 0.376
H 4e 0.924 0.331 0.552
N 4e 0.788 0.139 0.073
N 4e 0.194 0.383 0.904
Mn has 3 N at 2.07–2.11 Å; Sn has 3 N at 2.12–2.17 Å; H–N contacts of 1.02 Å.

The relaxation of MnSnH2N2 on the coarser k-mesh, printed by the script:
step   energy/eV  volume/Å³  force/(eV/Å)  pressure/GPa  cycles
   1  -266.34818    295.721        0.2589         0.197      22
   2  -266.34472    289.838        0.2644         0.944      13
   3  -266.37647    293.286        0.0513        -0.032      14
   4  -266.37536    293.164        0.0404        -0.122      13
   5  -266.37945    293.554        0.0141        -0.065      12

VASP's OSZICAR for MnSnH2N2, on the final 4×4×3 k-mesh:
       N       E                     dE             d eps       ncg     rms          rms(c)
DAV:   1     0.443562892114E+04    0.44356E+04   -0.50019E+04 16814   0.883E+03
DAV:   2     0.150075219607E+04   -0.29349E+04   -0.25917E+04 14980   0.228E+03
DAV:   3     0.174979862056E+03   -0.13258E+04   -0.12365E+04 16718   0.889E+02
DAV:   4    -0.217554364978E+03   -0.39253E+03   -0.36427E+03 18162   0.616E+02
DAV:   5    -0.315984866917E+03   -0.98431E+02   -0.93364E+02 18818   0.430E+02
DAV:   6    -0.338935771699E+03   -0.22951E+02   -0.22093E+02 19152   0.219E+02    0.571E+01
DAV:   7    -0.262601418076E+03    0.76334E+02   -0.79683E+01 16076   0.210E+02    0.208E+01
DAV:   8    -0.265906510194E+03   -0.33051E+01   -0.69125E+01 19152   0.743E+01    0.159E+01
DAV:   9    -0.265861786953E+03    0.44723E-01   -0.91990E+00 16736   0.640E+01    0.951E+00
DAV:  10    -0.266595403264E+03   -0.73362E+00   -0.11579E+01 18858   0.289E+01    0.706E+00
DAV:  11    -0.266513006632E+03    0.82397E-01   -0.15658E+00 18416   0.226E+01    0.507E+00
DAV:  12    -0.266494242947E+03    0.18764E-01   -0.43428E-01 19148   0.756E+00    0.310E+00
DAV:  13    -0.266429234194E+03    0.65009E-01   -0.28240E-01 19120   0.691E+00    0.143E+00
DAV:  14    -0.266437224162E+03   -0.79900E-02   -0.87833E-02 19142   0.290E+00    0.651E-01
DAV:  15    -0.266435892564E+03    0.13316E-02   -0.12634E-02 17104   0.314E+00    0.332E-01
DAV:  16    -0.266437152648E+03   -0.12601E-02   -0.73240E-03 19142   0.700E-01    0.207E-01
DAV:  17    -0.266436668830E+03    0.48382E-03   -0.99277E-04 17022   0.854E-01    0.772E-02
DAV:  18    -0.266436795944E+03   -0.12711E-03   -0.97007E-04 17150   0.263E-01    0.344E-02
DAV:  19    -0.266436801953E+03   -0.60090E-05   -0.82628E-05 12358   0.148E-01    0.211E-02
DAV:  20    -0.266436787229E+03    0.14724E-04   -0.19156E-05  9820   0.821E-02    0.771E-03
DAV:  21    -0.266436781225E+03    0.60037E-05   -0.13247E-05  8734   0.628E-02
   1 F= -.26643678E+03 E0= -.26643678E+03  d E =-.109908E-64  mag=    19.9998

MnSn4H2N3, as DFT relaxed it:
Pmm2; a 3.370, b 19.793, c 5.052, α 90.0, β 90.0, γ 90.0
Mn 2h 0.500 0.295 0.832
Sn 2g 0.000 0.386 0.368
Sn 1b 0.000 0.500 0.718
Sn 2g 0.000 0.919 0.710
Sn 2g 0.000 0.796 0.374
Sn 1c 0.500 0.000 0.287
H 2h 0.500 0.582 0.010
H 2h 0.500 0.172 0.015
N 2h 0.500 0.627 0.112
N 2g 0.000 0.296 0.585
N 2h 0.500 0.217 0.113
Mn has 4 N at 2.09–2.10 Å; Sn has 0 or 3 N at 2.09–2.15 Å; H–N contacts of 1.03 Å.

The relaxation of MnSn4H2N3 on the coarser k-mesh, printed by the script:
step   energy/eV  volume/Å³  force/(eV/Å)  pressure/GPa  cycles
   1   -296.0101    334.566        0.3948         0.882      23
   2  -296.00449    341.298        0.3914        -0.028      17
   3  -296.05146    338.277        0.1469        -0.131      15
   4  -296.05691    337.965        0.0483         0.042      14
   5  -296.05766     337.81        0.0111        -0.002      15
   6  -296.10467    337.809        0.1012        -0.058      22
   7  -296.08887    331.096        0.1223         1.003      17
   8  -296.05767    337.809        0.0094        -0.008      21
   9  -296.03413    331.096         0.029          1.07      15
  10  -296.05767    337.915        0.0068        -0.035      21
  11  -296.10474    337.915        0.1072        -0.078      24
  12  -296.08979      331.2        0.1237         0.997      14
  13  -296.11462    336.476        0.0372         0.051      14
  14  -296.11491     336.93        0.0079         -0.05      14

VASP's OSZICAR for MnSn4H2N3, on the final 10×7×2 k-mesh:
       N       E                     dE             d eps       ncg     rms          rms(c)
DAV:   1     0.321293901941E+04    0.32129E+04   -0.56398E+04 38685   0.104E+04
DAV:   2     0.106111422386E+04   -0.21518E+04   -0.19258E+04 38445   0.257E+03
DAV:   3     0.168307614026E+02   -0.10443E+04   -0.99283E+03 44235   0.794E+02
DAV:   4    -0.294530640007E+03   -0.31136E+03   -0.30437E+03 45660   0.546E+02
DAV:   5    -0.350578925537E+03   -0.56048E+02   -0.55386E+02 46080   0.298E+02
DAV:   6    -0.358109429220E+03   -0.75305E+01   -0.74683E+01 45735   0.138E+02    0.542E+01
DAV:   7    -0.300339502778E+03    0.57770E+02   -0.86082E+01 43665   0.171E+02    0.307E+01
DAV:   8    -0.295108039226E+03    0.52315E+01   -0.60342E+01 44580   0.125E+02    0.180E+01
DAV:   9    -0.295195877050E+03   -0.87838E-01   -0.75819E+00 45915   0.362E+01    0.156E+01
DAV:  10    -0.295993304019E+03   -0.79743E+00   -0.22607E+00 46080   0.300E+01    0.954E+00
DAV:  11    -0.295981864369E+03    0.11440E-01   -0.13747E+00 45780   0.149E+01    0.536E+00
DAV:  12    -0.296106292034E+03   -0.12443E+00   -0.48278E-01 45960   0.156E+01    0.358E+00
DAV:  13    -0.296112035920E+03   -0.57439E-02   -0.13459E-01 45855   0.434E+00    0.188E+00
DAV:  14    -0.296118229716E+03   -0.61938E-02   -0.79829E-02 44895   0.617E+00    0.739E-01
DAV:  15    -0.296119162739E+03   -0.93302E-03   -0.21236E-02 45945   0.181E+00    0.450E-01
DAV:  16    -0.296119336814E+03   -0.17407E-03   -0.37413E-03 46080   0.122E+00    0.238E-01
DAV:  17    -0.296119289525E+03    0.47290E-04   -0.16756E-03 44910   0.408E-01    0.114E-01
DAV:  18    -0.296119335374E+03   -0.45850E-04   -0.41022E-04 39675   0.281E-01    0.537E-02
DAV:  19    -0.296119308541E+03    0.26834E-04   -0.10333E-04 32535   0.120E-01    0.359E-02
DAV:  20    -0.296119301245E+03    0.72957E-05   -0.23076E-05 24555   0.758E-02    0.117E-02
DAV:  21    -0.296119298594E+03    0.26509E-05   -0.14228E-05 22635   0.485E-02
   1 F= -.29611930E+03 E0= -.29611492E+03  d E =-.875384E-02  mag=     9.8285

MnSn5HN3, as DFT relaxed it:
P1; a 4.847, b 7.565, c 11.146, α 74.3, β 80.1, γ 87.3
Mn 0.441 0.880 0.462
Mn 0.946 0.569 0.517
Sn 0.738 0.185 0.032
Sn 0.420 0.748 0.055
Sn 0.375 0.212 0.625
Sn 0.386 0.592 0.746
Sn 0.975 0.887 0.225
Sn 0.944 0.232 0.389
Sn 0.215 0.419 0.010
Sn 0.069 0.992 0.862
Sn 0.539 0.517 0.308
Sn 0.818 0.855 0.693
H 0.735 0.331 0.725
H 0.341 0.101 0.254
N 0.634 0.409 0.654
N 0.195 0.028 0.327
N 0.675 0.051 0.537
N 0.151 0.720 0.604
N 0.719 0.714 0.380
N 0.224 0.371 0.464
Mn has 4 N at 2.07–2.16 Å; Sn has 0 to 3 N at 2.10–2.19 Å; H–N contacts of 1.03 Å.

The relaxation of MnSn5HN3 on the coarser k-mesh, printed by the script:
step   energy/eV  volume/Å³  force/(eV/Å)  pressure/GPa  cycles
   1  -336.63783    380.754        0.3949         1.058      23
   2   -336.6581    388.419        0.3951         0.064      16
   3  -336.69546    388.367           0.1        -0.177      14
   4  -336.69938    387.272        0.0233         0.068      14
   5  -336.69985    387.675        0.0141        -0.381      12
   6  -336.69019    387.236        0.0967         0.215      12
   7  -336.69957    387.235        0.0145         0.103      14
   8  -336.69972    387.287        0.0091         0.181      16
   9  -336.69977    387.675        0.0092          0.02      24
  10  -336.66878    395.479        0.1165        -0.872      16
  11  -336.69973     387.69        0.0096         0.026      15

VASP's OSZICAR for MnSn5HN3, on the final 5×3×2 k-mesh:
       N       E                     dE             d eps       ncg     rms          rms(c)
DAV:   1     0.503230231907E+04    0.50323E+04   -0.46116E+04 12120   0.111E+04
DAV:   2     0.201141769227E+04   -0.30209E+04   -0.26902E+04 11580   0.269E+03
DAV:   3     0.400487155643E+03   -0.16109E+04   -0.15310E+04 13830   0.917E+02
DAV:   4    -0.176311943831E+03   -0.57680E+03   -0.54342E+03 16060   0.770E+02
DAV:   5    -0.349514284508E+03   -0.17320E+03   -0.16386E+03 16330   0.531E+02
DAV:   6    -0.393866461378E+03   -0.44352E+02   -0.42714E+02 16640   0.278E+02    0.538E+01
DAV:   7    -0.337007675017E+03    0.56859E+02   -0.13231E+02 15520   0.214E+02    0.250E+01
DAV:   8    -0.334351015298E+03    0.26567E+01   -0.50708E+01 15620   0.130E+02    0.182E+01
DAV:   9    -0.335996147039E+03   -0.16451E+01   -0.23420E+01 16640   0.496E+01    0.152E+01
DAV:  10    -0.336510155475E+03   -0.51401E+00   -0.42237E+00 16420   0.305E+01    0.960E+00
DAV:  11    -0.336704683256E+03   -0.19453E+00   -0.32955E+00 16470   0.256E+01    0.574E+00
DAV:  12    -0.336662039676E+03    0.42644E-01   -0.90854E-01 16300   0.197E+01    0.405E+00
DAV:  13    -0.336678838574E+03   -0.16799E-01   -0.18401E-01 16640   0.520E+00    0.308E+00
DAV:  14    -0.336709938095E+03   -0.31100E-01   -0.40134E-02 16360   0.501E+00    0.160E+00
DAV:  15    -0.336709718821E+03    0.21927E-03   -0.33472E-02 16540   0.266E+00    0.987E-01
DAV:  16    -0.336708289860E+03    0.14290E-02   -0.12910E-02 16230   0.174E+00    0.404E-01
DAV:  17    -0.336708401072E+03   -0.11121E-03   -0.53387E-03 16300   0.812E-01    0.221E-01
DAV:  18    -0.336708528347E+03   -0.12728E-03   -0.92629E-04 16400   0.535E-01    0.119E-01
DAV:  19    -0.336708493277E+03    0.35070E-04   -0.59902E-04 16390   0.299E-01    0.439E-02
DAV:  20    -0.336708503029E+03   -0.97526E-05   -0.14018E-04 11350   0.169E-01    0.256E-02
DAV:  21    -0.336708498696E+03    0.43334E-05   -0.52963E-05  9670   0.119E-01
   1 F= -.33670850E+03 E0= -.33670850E+03  d E =-.103038E-08  mag=     9.9998

N, as DFT relaxed it:
P42/mnm; a 3.963, b 3.963, c 5.140, α 90.0, β 90.0, γ 90.0
N 4f 0.902 0.902 0.000
N–N contacts of 1.10 Å.

The relaxation of N on the coarser k-mesh, printed by the script:
step  energy/eV  volume/Å³  force/(eV/Å)  pressure/GPa  cycles
   1  -36.09055     89.163        0.7985          0.74       8
   2   -36.0929     87.388        0.8177         0.817       9
   3  -36.09998     82.655        0.3877         0.419       8
   4  -36.10111     82.069        0.0048        -0.115       8
   5  -36.10132     81.142        0.0217        -0.126       8
   6  -36.10168     80.093        0.0029        -0.033       7
   7  -36.10164     80.718        0.0047        -0.097       9

VASP's OSZICAR for N, on the final 8×8×7 k-mesh:
       N       E                     dE             d eps       ncg     rms          rms(c)
DAV:   1    -0.361053631747E+02   -0.36105E+02   -0.62533E-01  2880   0.129E+01    0.654E-01
DAV:   2    -0.361016075622E+02    0.37556E-02   -0.13183E-02  3856   0.107E+00    0.344E-01
DAV:   3    -0.361016013396E+02    0.62225E-05   -0.34395E-03  4232   0.624E-01    0.723E-02
DAV:   4    -0.361016442937E+02   -0.42954E-04   -0.12937E-04  4576   0.113E-01    0.242E-02
DAV:   5    -0.361016557578E+02   -0.11464E-04   -0.96922E-06  3792   0.270E-02    0.373E-03
DAV:   6    -0.361016569799E+02   -0.12221E-05   -0.75123E-07  3240   0.107E-02    0.120E-03
DAV:   7    -0.361016577016E+02   -0.72174E-06   -0.36364E-07  3216   0.700E-03
   1 F= -.36101658E+02 E0= -.36101658E+02  d E =-.258991E-11

The lowest states of the two searches for MnSn2HN3, in the potential:
group  atoms  Å³/atom  meV/atom
P21       28    14.29       0.0
Cc        28    14.29       0.0
Cm        28    14.44       1.4
P1        28    14.43       1.4
P1        28    14.43       1.4
P1        28    14.43       1.4
P1        28    14.43       1.5
P1        28    14.43       1.5
P1        28    14.42       1.5
P1        28    14.55       2.2
P1        28    14.55       2.3
P1        28    14.54       2.3

The lowest of them:
P1; a 3.432, b 6.114, c 19.870, α 90.0, β 90.0, γ 106.3
Mn 0.368 0.989 0.374
Mn 0.624 0.507 0.874
Mn 0.178 0.610 0.652
Mn 0.816 0.888 0.152
Sn 0.049 0.350 0.488
Sn 0.945 0.148 0.988
Sn 0.426 0.105 0.642
Sn 0.569 0.393 0.142
Sn 0.781 0.815 0.510
Sn 0.213 0.682 0.010
Sn 0.605 0.462 0.336
Sn 0.388 0.035 0.836
H 0.227 0.707 0.270
H 0.416 0.087 0.231
H 0.579 0.411 0.731
H 0.765 0.789 0.769
N 0.214 0.682 0.321
N 0.206 0.665 0.549
N 0.099 0.456 0.931
N 0.370 0.998 0.945
N 0.401 0.056 0.181
N 0.778 0.815 0.821
N 0.894 0.041 0.431
N 0.623 0.500 0.445
N 0.788 0.832 0.049
N 0.594 0.441 0.681
N 0.939 0.130 0.573
N 0.056 0.367 0.073
Mn has 3 N at 2.06–2.09 Å; Sn has 3 or 5 N at 2.06–2.26 Å; H–N contacts of 1.02–1.03 Å.

The lowest states of the two searches for MnSn3HN3, in the potential:
group  atoms  Å³/atom  meV/atom
P1        16    20.01       0.0
P21       64    20.29       0.0
Pm        16    19.98       0.1
P1        16    20.11       0.2
P21       32    20.19       0.3
P1        64    20.20       1.0
R3        24    14.87       8.7
Cm        24    14.88       9.0
P1        32    14.91       9.4
P1        64    14.91       9.5
Cm        24    14.89       9.5
P1        32    14.92       9.6

The lowest of them:
P1; a 3.246, b 5.346, c 18.499, α 85.8, β 89.8, γ 90.0
Mn 0.499 0.588 0.756
Mn 0.008 0.205 0.248
Sn 0.005 0.168 0.407
Sn 0.001 0.122 0.571
Sn 0.508 0.643 0.275
Sn 0.999 0.149 0.728
Sn 0.502 0.624 0.597
Sn 0.505 0.670 0.433
H 0.997 0.816 0.841
H 0.509 0.977 0.163
N 0.015 0.731 0.063
N 0.508 0.283 0.937
N 0.012 0.525 0.070
N 0.513 0.077 0.939
N 0.998 0.787 0.787
N 0.508 0.005 0.217
Mn has 2 N at 2.05 Å; Sn has 0 or 1 N at 2.14 Å; H–N contacts of 1.02 Å; N–N contacts of 1.10 Å.

The lowest states of the two searches for MnSn5HN3, in the potential:
group  atoms  Å³/atom  meV/atom
P1        20    19.04       0.0
P21       20    19.19       6.2
P21       20    19.12      19.7
P1        20    19.22      30.4
P1        20    19.16      31.3
C2        20    19.68      34.9
P1        40    19.38      61.3
P1        40    19.26      64.0
P1        40    19.35      64.4
P1        40    19.20      66.4
P1        40    19.29      66.9
P1        40    19.34      66.9

The lowest of them:
P1; a 4.803, b 7.509, c 11.124, α 74.3, β 80.4, γ 87.4
Mn 0.438 0.876 0.462
Mn 0.947 0.574 0.516
Sn 0.733 0.184 0.028
Sn 0.425 0.747 0.055
Sn 0.376 0.213 0.625
Sn 0.388 0.590 0.751
Sn 0.975 0.887 0.220
Sn 0.942 0.230 0.391
Sn 0.211 0.419 0.012
Sn 0.076 0.996 0.861
Sn 0.541 0.513 0.305
Sn 0.816 0.856 0.698
H 0.739 0.331 0.725
H 0.338 0.105 0.252
N 0.633 0.410 0.656
N 0.190 0.030 0.324
N 0.675 0.049 0.540
N 0.150 0.720 0.610
N 0.721 0.714 0.374
N 0.226 0.370 0.463
Mn has 4 N at 2.07–2.19 Å; Sn has 0 to 3 N at 2.09–2.18 Å; H–N contacts of 1.03 Å. Some Sn lies among metal atoms, with no anion. Such a cell may have separated into a metal and a compound, so its energy needn't be one phase's.

The lowest states of the two searches for MnSn6HN3, in the potential:
group  atoms  Å³/atom  meV/atom
P1        11    20.09       0.0
P1        11    20.08       0.0
P1        22    20.10       3.2
P1        22    19.63       7.5
Cm        22    19.45       9.9
P1        22    20.14      11.6
P1        22    20.14      11.6
P1        44    19.80      12.7
P1        22    20.07      13.0
P1        22    20.30      16.0
P1        22    20.16      17.6
P1        22    20.16      17.6

The lowest of them:
P1; a 3.291, b 7.758, c 9.538, α 66.4, β 82.0, γ 87.3
Mn 0.202 0.313 0.944
Sn 0.141 0.656 0.045
Sn 0.409 0.434 0.506
Sn 0.766 0.752 0.691
Sn 0.578 0.238 0.302
Sn 0.815 0.840 0.362
Sn 0.806 0.111 0.725
H 0.705 0.030 0.017
N 0.725 0.160 0.927
N 0.227 0.612 0.827
N 0.126 0.354 0.153
Mn has 4 N at 2.07–2.13 Å; Sn has 0 to 2 N at 2.09–2.22 Å; H–N contacts of 1.02 Å.

The lowest states of the two searches for MnSn4H2N3, in the potential:
group  atoms  Å³/atom  meV/atom
Pmm2      20    16.73       0.0
Cm        20    16.81       3.7
C2        60    17.10      12.0
P1        40    17.02      12.4
P1        20    16.80      14.5
P1        20    16.89      14.7
P1        20    16.72      14.9
C2        10    16.71      14.9
P1        30    16.77      35.3
P1        20    17.03      37.5
P1        20    17.05      41.7
P1        20    16.82      44.2

The lowest of them:
Pmm2; a 3.339, b 19.722, c 5.081, α 90.0, β 90.0, γ 90.0
Mn 2h 0.500 0.295 0.834
Sn 2g 0.000 0.386 0.368
Sn 1b 0.000 0.500 0.712
Sn 2g 0.000 0.917 0.704
Sn 2g 0.000 0.795 0.374
Sn 1c 0.500 0.000 0.285
H 2h 0.500 0.579 0.014
H 2h 0.500 0.171 0.018
N 2h 0.500 0.625 0.114
N 2g 0.000 0.297 0.579
N 2h 0.500 0.216 0.116
Mn has 4 N at 2.11–2.13 Å; Sn has 0 or 3 N at 2.07–2.14 Å; H–N contacts of 1.03 Å. Some Sn lies among metal atoms, with no anion. Such a cell may have separated into a metal and a compound, so its energy needn't be one phase's.

The lowest states of the two searches for MnSnH2N2, in the potential:
group    atoms  Å³/atom  meV/atom
P21/c       24    12.32       0.0
P-1         24    12.37       2.3
Pca21       48    12.57       4.6
Pc          24    12.58       4.7
P1          24    12.56       4.9
C2/c        24    12.42       5.0
P21         48    12.54       5.0
Pc          48    12.67       6.5
P212121     24    13.04       9.4
P212121     24    13.04       9.4
Cm          12    12.53      10.2
P21/c       24    13.09      11.0

The lowest of them:
P21/c; a 7.410, b 6.814, c 5.857, α 90.0, β 90.1, γ 90.0
Mn 4e 0.730 0.375 0.754
Sn 4e 0.657 0.881 0.746
H 4e 0.062 0.584 0.876
H 4e 0.920 0.832 0.053
N 4e 0.785 0.639 0.573
N 4e 0.196 0.887 0.401
Mn has 3 N at 2.08–2.13 Å; Sn has 3 N at 2.10–2.15 Å; H–N contacts of 1.02 Å.

The lowest states of the two searches for SnH4N2, in the potential:
group  atoms  Å³/atom  meV/atom
Pc        28    11.05       0.0
P1        28    11.05       0.0
P1        28    11.30       0.3
P1        28    11.14       0.8
P1        28    11.18       1.4
P1        28    11.13       1.9
P1        28    11.09       1.9
P1        56    11.19       2.9
P1        56    11.17       3.2
P1        56    11.18       3.2
P1        28    11.25       4.2
P21       28    10.91       5.7

The lowest of them:
P1; a 5.394, b 5.533, c 10.365, α 89.9, β 90.0, γ 89.7
Sn 0.213 0.771 0.374
Sn 0.712 0.834 0.618
Sn 0.712 0.334 0.374
Sn 0.213 0.270 0.618
H 0.568 0.730 0.062
H 0.186 0.793 0.632
H 0.362 0.785 0.856
H 0.704 0.938 0.147
H 0.682 0.797 0.358
H 0.219 0.961 0.959
H 0.708 0.438 0.843
H 0.872 0.736 0.073
H 0.682 0.297 0.634
H 0.870 0.234 0.919
H 0.362 0.287 0.137
H 0.186 0.294 0.360
H 0.566 0.234 0.929
H 0.062 0.782 0.864
H 0.217 0.461 0.033
H 0.062 0.279 0.128
N 0.099 0.902 0.566
N 0.600 0.698 0.429
N 0.218 0.793 0.919
N 0.712 0.760 0.123
N 0.600 0.198 0.563
N 0.100 0.402 0.426
N 0.712 0.261 0.868
N 0.218 0.292 0.073
Sn has 3 N at 2.17–2.20 Å; H–N contacts of 1.01–1.03 Å.

The lowest states of the two searches for Sn3N2, in the potential:
group  atoms  Å³/atom  meV/atom
P1        60    26.66       0.0
P1        60    26.55       2.3
P1        60    26.65       3.2
P1        60    26.76       4.4
P21       60    25.49       5.3
P1        60    25.12       6.5
P1        40    28.20      17.6
P1        60    28.06      19.4
P1        40    28.02      22.0
P1        40    27.84      22.3
P1        40    27.72      22.6
P1        60    27.02      22.7

The lowest of them:
P1; a 5.776, b 15.325, c 19.132, α 70.9, β 90.0, γ 90.0
Sn 0.066 0.473 0.635
Sn 0.566 0.558 0.916
Sn 0.064 0.883 0.479
Sn 0.566 0.526 0.365
Sn 0.565 0.375 0.073
Sn 0.564 0.116 0.521
Sn 0.066 0.626 0.488
Sn 0.062 0.915 0.629
Sn 0.566 0.360 0.919
Sn 0.566 0.373 0.512
Sn 0.563 0.085 0.371
Sn 0.065 0.639 0.081
Sn 0.565 0.249 0.234
Sn 0.065 0.294 0.403
Sn 0.565 0.451 0.236
Sn 0.065 0.751 0.766
Sn 0.565 0.705 0.598
Sn 0.065 0.548 0.765
Sn 0.566 0.511 0.591
Sn 0.066 0.625 0.928
Sn 0.564 0.870 0.436
Sn 0.066 0.488 0.410
Sn 0.065 0.442 0.084
Sn 0.064 0.129 0.564
Sn 0.566 0.674 0.443
Sn 0.563 0.912 0.581
Sn 0.066 0.429 0.927
Sn 0.066 0.325 0.558
Sn 0.063 0.087 0.420
Sn 0.565 0.571 0.073
Sn 0.065 0.307 0.239
Sn 0.565 0.292 0.384
Sn 0.065 0.504 0.241
Sn 0.565 0.693 0.762
Sn 0.065 0.708 0.617
Sn 0.565 0.495 0.760
N 0.062 0.190 0.066
N 0.089 0.929 0.872
N 0.089 0.788 0.299
N 0.108 0.907 0.049
N 0.593 0.073 0.127
N 0.071 0.234 0.798
N 0.109 0.142 0.037
N 0.068 0.751 0.260
N 0.029 0.000 0.861
N 0.033 0.917 0.098
N 0.068 0.225 0.857
N 0.536 0.002 0.134
N 0.614 0.094 0.949
N 0.615 0.959 0.767
N 0.571 0.770 0.202
N 0.560 0.810 0.935
N 0.123 0.037 0.233
N 0.595 0.211 0.701
N 0.528 0.083 0.902
N 0.564 0.775 0.144
N 0.467 0.005 0.746
N 0.606 0.859 0.963
N 0.567 0.248 0.741
N 0.967 0.995 0.253
N–N contacts of 1.10 Å.
